# A search for the full decomposition for F1-1: Nb2V6SnO21

Its self-consistent runs, the preliminary ones and those for corrections included. Energies and band edges depend on the cutoff and k-points, and different programs and functionals share no zero. VASP's pressures are less well converged than its energies
| Program | Functional | Cutoff (eV) | Cell | Å³/atom | k-points | Energy (eV) | Pressure (GPa) | Largest force (eV/Å) |
| --- | --- | --- | --- | --- | --- | --- | --- | --- |
| VASP | r2scan+rvv10 (spin) | 500 | Sn2O4 | 12.091 | 15 | −83.33456 |  | 0.0493 |
| VASP | r2scan+rvv10 | 600 | Sn2O4 | 12.034 | 12 | −83.33603 | −0.226 | 0.0032 |
| VASP | r2scan+rvv10 | 600 | Sn2O4 | 12.034 | 42 | −83.34061 | −0.148 | 0.0051 |
| VASP | r2scan+rvv10 (spin) | 500 | V2O4 | 9.779 | 15 | −70.80992 |  | 0.0015 |
| VASP | r2scan+rvv10 (spin) | 600 | V2O4 | 9.656 | 24 | −70.82915 | 0.282 | 0.0129 |
| VASP | r2scan+rvv10 | 500 | V2O4 | 9.656 | 36 | −70.33132 |  | 0.1467 |
| VASP | r2scan+rvv10 (spin) | 500 | V2O4 | 9.656 | 36 | −70.79242 |  | 0.0370 |
| VASP | r2scan+rvv10 (spin) | 500 | V2O4 | 9.656 | 36 | −70.51815 |  | 0.0458 |
| VASP | r2scan+rvv10 (spin) | 500 | V4O8 | 9.656 | 20 | −141.09201 |  | 0.5440 |
| VASP | r2scan+rvv10 (spin) | 500 | V4O8 | 9.656 | 28 | −141.24445 |  | 0.0790 |
| VASP | r2scan+rvv10 (spin) | 500 | V4O8 | 9.656 | 18 | −141.09711 |  | 0.5009 |
| VASP | r2scan+rvv10 (spin) | 500 | V2O4 | 9.656 | 36 | −70.79461 |  | 0.0437 |
| VASP | r2scan+rvv10 (spin) | 600 | V4O8 | 9.644 | 15 | −141.08275 | 0.143 | 0.0160 |
| VASP | r2scan+rvv10 (spin) | 600 | V2O4 | 9.656 | 90 | −70.82967 | 0.249 | 0.0399 |
| VASP | r2scan+rvv10 (spin) | 600 | V4O8 | 9.644 | 50 | −141.08180 | 0.193 | 0.0175 |
| VASP | r2scan+rvv10 (spin) | 600 | V4O8 | 9.704 | 15 | −141.38358 | 0.291 | 0.0305 |
| VASP | r2scan+rvv10 (spin) | 600 | V4O8 | 9.704 | 30 | −141.38592 | 0.295 | 0.0263 |
| VASP | r2scan+rvv10 (spin) | 500 | V4O10 | 18.057 | 10 | −154.86700 |  | 1.0012 |
| VASP | r2scan+rvv10 | 600 | V4O10 | 12.312 | 6 | −155.91016 | −0.062 | 0.0277 |
| VASP | r2scan+rvv10 | 600 | V4O10 | 12.323 | 8 | −155.91114 | −0.015 | 0.0072 |
| VASP | r2scan+rvv10 | 600 | V4O10 | 12.323 | 33 | −155.91135 | 0.028 | 0.0100 |
| VASP | r2scan+rvv10 (spin) | 500 | Nb2V2O10 | 13.698 | 8 | −179.35184 |  | 0.7982 |
| VASP | r2scan+rvv10 | 600 | Nb2V2O10 | 12.804 | 7 | −179.56826 | −0.214 | 0.0216 |
| VASP | r2scan+rvv10 | 600 | Nb2V2O10 | 12.804 | 26 | −179.57915 | −0.222 | 0.0315 |
| VASP | r2scan+rvv10 (spin) | 500 | Nb6Sn2 | 18.776 | 6 | −206.07622 |  | 0.0000 |
| VASP | r2scan+rvv10 (spin) | 600 | Nb6Sn2 | 18.508 | 8 | −206.19029 | −0.012 | 0.0000 |
| VASP | r2scan+rvv10 | 500 | Nb6Sn2 | 18.508 | 19 | −206.08027 |  | 0.0000 |
| VASP | r2scan+rvv10 (spin) | 500 | Nb6Sn2 | 18.508 | 19 | −206.08940 |  | 0.0000 |
| VASP | r2scan+rvv10 (spin) | 600 | Nb6Sn2 | 18.508 | 28 | −206.17903 | 0.256 | 0.0000 |
| VASP | r2scan+rvv10 (spin) | 500 | Nb2V4 | 15.120 | 8 | −115.24966 |  | 0.0000 |
| VASP | r2scan+rvv10 (spin) | 600 | Nb2V4 | 14.977 | 10 | −115.37142 | 0.124 | 0.0000 |
| VASP | r2scan+rvv10 | 500 | Nb2V4 | 14.977 | 20 | −115.28448 |  | 0.0000 |
| VASP | r2scan+rvv10 (spin) | 500 | Nb2V4 | 14.977 | 20 | −115.28452 |  | 0.0000 |
| VASP | r2scan+rvv10 (spin) | 500 | Nb2V4 | 14.977 | 20 | −115.28459 |  | 0.0000 |
| VASP | r2scan+rvv10 (spin) | 500 | Nb2V4 | 14.977 | 40 | −115.28445 |  | 0.0000 |
| VASP | r2scan+rvv10 (spin) | 500 | Nb4V8 | 14.977 | 32 | −230.55526 |  | 0.0020 |
| VASP | r2scan+rvv10 (spin) | 500 | Nb2V4 | 14.977 | 22 | −115.27855 |  | 0.0000 |
| VASP | r2scan+rvv10 (spin) | 500 | Nb2V4 | 14.977 | 22 | −115.27933 |  | 0.0000 |
| VASP | r2scan+rvv10 (spin) | 600 | Nb2V4 | 14.977 | 29 | −115.34941 | 0.086 | 0.0000 |
| VASP | r2scan+rvv10 (spin) | 500 | V6Sn2 | 15.079 | 8 | −144.33254 |  | 0.0000 |
| VASP | r2scan+rvv10 (spin) | 600 | V6Sn2 | 14.899 | 8 | −144.42418 | 0.219 | 0.0000 |
| VASP | r2scan+rvv10 | 500 | V6Sn2 | 14.899 | 19 | −144.35974 |  | 0.0000 |
| VASP | r2scan+rvv10 (spin) | 500 | V6Sn2 | 14.899 | 19 | −144.36340 |  | 0.0000 |
| VASP | r2scan+rvv10 (spin) | 500 | V6Sn2 | 14.899 | 35 | −144.37729 |  | 0.2822 |
| VASP | r2scan+rvv10 (spin) | 500 | V6Sn2 | 14.899 | 39 | −144.36113 |  | 0.0005 |
| VASP | r2scan+rvv10 (spin) | 500 | V12Sn4 | 14.899 | 24 | −288.71398 |  | 0.0206 |
| VASP | r2scan+rvv10 (spin) | 600 | V6Sn2 | 14.899 | 58 | −144.46001 | 0.937 | 0.0745 |
| VASP | r2scan+rvv10 (spin) | 600 | V6Sn2 | 14.899 | 58 | −144.46408 | 1.727 | 0.1362 |
